# A swap for F1-1: Ca5Mg4H14S2

Its self-consistent runs, the preliminary ones and those for corrections included. Energies and band edges depend on the cutoff and k-points, and different programs and functionals share no zero. A gap that is reported also takes in k-points off these meshes
| Program | Functional | Cutoff (eV) | Cell | Å³/atom | k-points | Energy (eV) | Band edges on its mesh (eV) | Pressure (GPa) | Largest force (eV/Å) |
| --- | --- | --- | --- | --- | --- | --- | --- | --- | --- |
| Our DFT code | r2scan+rvv10 | 500 | Ca10Mg8H28S4 | 12.192 | 10 | −37721.19072 | 4.6773 7.8677 | 0.126 | 0.0233 |
| Our DFT code | r2scan+rvv10 | 500 | Ca10Mg8H28S4 | 12.221 | 10 | −37721.19204 | 4.6508 7.8475 | −0.002 | 0.0028 |
| Our DFT code | r2scan+rvv10 | 500 | Ca10Mg8H28S4 | 12.221 | 36 | −37721.19204 | 4.7364 7.8340 | −0.002 | 0.0028 |
| Our DFT code | r2scan+rvv10 | 500 | Ca20Mg16H56S8 | 12.221 | 6 | −75442.00960 | 4.6263 7.8314 | 0.006 | 0.0054 |
| Our DFT code | r2scan+rvv10 (spin) | 500 | Ca20Mg16H56S8 | 12.221 | 6 | −75442.00960 | 4.6263 7.8314 | 0.006 | 0.0054 |
| Our DFT code | r2scan+rvv10 | 500 | Ca20Mg16H56S8 | 12.221 | 6 | −75442.02377 | 4.6047 7.8816 | 0.179 | 0.0044 |
| Our DFT code | r2scan+rvv10 (spin) | 500 | Ca20Mg16H56S8 | 12.221 | 6 | −75442.02377 | 4.6047 7.8816 | 0.179 | 0.0044 |
| Our DFT code | r2scan+rvv10 | 500 | Ca20Mg16H56S8 | 12.221 | 6 | −75442.09606 | 4.6041 7.8169 | −0.090 | 0.0080 |
| Our DFT code | r2scan+rvv10 (spin) | 500 | Ca20Mg16H56S8 | 12.221 | 6 | −75442.09606 | 4.6041 7.8169 | −0.090 | 0.0080 |
| Our DFT code | r2scan+rvv10 | 500 | Ca10Mg8H28S4 | 12.221 | 19 | −37721.19195 | 4.6948 7.8288 | −0.002 | 0.0028 |
| Our DFT code | r2scan+rvv10 | 500 | Ca10Mg8H28S4 | 12.221 | 10 | −37721.19204 | 4.6508 7.8475 |  |  |
| Our DFT code | r2scan+rvv10 | 500 | Ca10Mg8H28S4 | 12.221 | 10 | −37721.19201 | 4.6562 7.8396 | −0.002 | 0.0029 |
| Our DFT code | r2scan+rvv10 | 500 | Ca20Mg16H56S8 | 12.221 | 10 | −75442.09581 | 4.6325 7.8555 | −0.089 | 0.0083 |
| Our DFT code | r2scan+rvv10 | 500 | Ca20Mg16H56S8 | 12.221 | 10 | −75442.02326 | 4.6243 7.9020 | 0.179 | 0.0043 |
| Our DFT code | r2scan+rvv10 | 500 | Ca20Mg16H56S8 | 12.221 | 10 | −75442.00948 | 4.6507 7.8364 | 0.006 | 0.0053 |
| Our DFT code | r2scan+rvv10 | 500 | Ca20Mg16H56S8 | 12.221 | 6 | −75442.38390 | 4.6562 7.8379 | −0.003 | 0.0124 |
